# A search for the first reaction for F1-1: Ce2CuSi3S9F

Its self-consistent runs, the preliminary ones and those for corrections included. Energies and band edges depend on the program, functional, cutoff and k-points. VASP's pressures are less well converged than its energies
| Program | Functional | Cutoff (eV) | Cell | Å³/atom | k-points | Energy (eV) | Pressure (GPa) | Largest force (eV/Å) |
| --- | --- | --- | --- | --- | --- | --- | --- | --- |
| VASP | r2scan+rvv10 (spin) | 500 | Cu16Si4 | 11.700 | 4 | −205.63781 |  | 0.0251 |
| VASP | r2scan+rvv10 | 600 | Cu16Si4 | 11.543 | 6 | −205.21477 | 0.151 | 0.0025 |
| VASP | r2scan+rvv10 (spin) | 500 | Cu16Si4 | 11.543 | 11 | −205.45638 |  | 0.2121 |
| VASP | r2scan+rvv10 | 500 | Cu16Si4 | 11.543 | 11 | −205.45639 |  | 0.2121 |
| VASP | r2scan+rvv10 | 600 | Cu16Si4 | 11.543 | 22 | −205.35498 | −0.028 | 0.1921 |
| VASP | r2scan+rvv10 (spin) | 500 | Si4S8 | 24.853 | 9 | −106.35600 |  | 0.0833 |
| VASP | r2scan+rvv10 | 600 | Si4S8 | 22.899 | 6 | −106.43515 | 0.018 | 0.0068 |
| VASP | r2scan+rvv10 | 600 | Si4S8 | 22.821 | 7 | −106.44437 | 0.019 | 0.0027 |
| VASP | r2scan+rvv10 | 600 | Si4S8 | 22.821 | 28 | −106.44898 | 0.081 | 0.0061 |
| VASP | r2scan+rvv10 (spin) | 500 | Cu5Si2S7 | 17.419 | 11 | −132.75445 |  | 0.1112 |
| VASP | r2scan+rvv10 | 600 | Cu5Si2S7 | 17.182 | 12 | −132.78664 | 0.004 | 0.0155 |
| VASP | r2scan+rvv10 (spin) | 500 | Cu5Si2S7 | 17.182 | 35 | −132.77059 |  | 0.0468 |
| VASP | r2scan+rvv10 | 500 | Cu5Si2S7 | 17.182 | 35 | −132.77059 |  | 0.0463 |
| VASP | r2scan+rvv10 | 600 | Cu5Si2S7 | 17.182 | 58 | −132.75228 | 0.090 | 0.0596 |
| VASP | r2scan+rvv10 (spin) | 500 | Ce6Si2Cu2S14 | 22.105 | 6 | −375.72164 |  | 0.1084 |
| VASP | r2scan+rvv10 (spin) | 600 | Ce6Si2Cu2S14 | 21.690 | 6 | −375.81417 | −0.012 | 0.0063 |
| VASP | r2scan+rvv10 (spin) | 600 | Ce6Si2Cu2S14 | 21.690 | 16 | −375.81112 | 0.152 | 0.0043 |
| VASP | r2scan+rvv10 | 500 | Ce6Si2Cu2S14 | 21.690 | 9 | −372.20827 |  | 0.2024 |
| VASP | r2scan+rvv10 (spin) | 500 | Ce6Si2Cu2S14 | 21.690 | 9 | −375.77816 |  | 0.0119 |
| VASP | r2scan+rvv10 (spin) | 500 | Ce6Si2Cu2S14 | 21.690 | 9 | −375.77586 |  | 0.0332 |
| VASP | r2scan+rvv10 (spin) | 500 | Ce6Si2Cu2S14 | 21.690 | 15 | −375.77693 |  | 0.0307 |
| VASP | r2scan+rvv10 (spin) | 600 | Ce6Si2Cu2S14 | 21.690 | 9 | −375.80695 | 0.113 | 0.0061 |
| VASP | r2scan+rvv10 (spin) | 500 | Si2S4 | 27.699 | 11 | −53.10317 |  | 0.0246 |
| VASP | r2scan+rvv10 | 600 | Si2S4 | 24.279 | 8 | −53.18074 | 0.004 | 0.0025 |
| VASP | r2scan+rvv10 | 600 | Si2S4 | 24.246 | 8 | −53.18081 | 0.006 | 0.0011 |
| VASP | r2scan+rvv10 | 600 | Si2S4 | 24.246 | 30 | −53.17896 | 0.072 | 0.0045 |
| VASP | r2scan+rvv10 (spin) | 500 | Si4Cu10S14 | 17.481 | 6 | −265.29824 |  | 0.1703 |
| VASP | r2scan+rvv10 | 600 | Si4Cu10S14 | 17.214 | 11 | −265.29843 | 0.005 | 0.0203 |
| VASP | r2scan+rvv10 (spin) | 500 | Si4Cu10S14 | 17.214 | 18 | −265.31546 |  | 0.0292 |
| VASP | r2scan+rvv10 | 500 | Si4Cu10S14 | 17.214 | 18 | −265.31547 |  | 0.0284 |
| VASP | r2scan+rvv10 | 600 | Si4Cu10S14 | 17.214 | 36 | −265.28272 | 0.033 | 0.0246 |
| VASP | r2scan+rvv10 (spin) | 500 | N4 | 22.291 | 15 | −36.05273 |  | 0.8849 |
| VASP | r2scan+rvv10 | 600 | N4 | 20.298 | 9 | −36.10098 | 0.019 | 0.0264 |
| VASP | r2scan+rvv10 | 600 | N4 | 20.020 | 9 | −36.10134 | 0.048 | 0.0305 |
| VASP | r2scan+rvv10 | 600 | N4 | 20.020 | 39 | −36.10165 | −0.016 | 0.0299 |
| VASP | r2scan+rvv10 (spin) | 500 | B13N2 | 7.187 | 10 | −116.72579 |  | 0.3907 |
| VASP | r2scan+rvv10 (spin) | 600 | B13N2 | 7.146 | 13 | −116.71691 | 0.136 | 0.0187 |
| VASP | r2scan+rvv10 | 500 | B13N2 | 7.146 | 32 | −116.57106 |  | 0.3436 |
| VASP | r2scan+rvv10 (spin) | 500 | B13N2 | 7.146 | 32 | −116.71895 |  | 0.0412 |
| VASP | r2scan+rvv10 (spin) | 500 | B26N4 | 7.146 | 16 | −233.28537 |  | 0.0976 |
| VASP | r2scan+rvv10 (spin) | 500 | B26N4 | 7.146 | 34 | −233.40203 |  | 0.3580 |
| VASP | r2scan+rvv10 (spin) | 600 | B26N4 | 7.146 | 14 | −233.56621 | 0.058 | 0.0306 |
| VASP | r2scan+rvv10 (spin) | 600 | B26N4 | 7.146 | 69 | −233.55191 | 0.095 | 0.0631 |
| VASP | r2scan+rvv10 (spin) | 500 | B2N2 | 9.171 | 20 | −38.22223 |  | 0.0000 |
| VASP | r2scan+rvv10 | 600 | B2N2 | 8.800 | 16 | −38.23280 | 0.007 | 0.0000 |
| VASP | r2scan+rvv10 | 600 | B2N2 | 8.800 | 57 | −38.23323 | −0.026 | 0.0000 |
| VASP | r2scan+rvv10 (spin) | 500 | B2N2 | 10.471 | 20 | −38.15974 |  | 0.0000 |
| VASP | r2scan+rvv10 | 600 | B2N2 | 8.850 | 16 | −38.22950 | 0.027 | 0.0000 |
| VASP | r2scan+rvv10 | 600 | B2N2 | 8.825 | 16 | −38.23059 | 0.005 | 0.0000 |
| VASP | r2scan+rvv10 | 600 | B2N2 | 8.825 | 57 | −38.23120 | −0.048 | 0.0000 |
| VASP | r2scan+rvv10 (spin) | 500 | B2N2 | 10.213 | 20 | −38.17038 |  | 0.0000 |
| VASP | r2scan+rvv10 | 600 | B2N2 | 8.904 | 16 | −38.22236 | −0.058 | 0.0000 |
| VASP | r2scan+rvv10 | 600 | B2N2 | 8.901 | 16 | −38.22238 | −0.000 | 0.0000 |
| VASP | r2scan+rvv10 | 600 | B2N2 | 8.901 | 57 | −38.22259 | −0.044 | 0.0000 |
| VASP | r2scan+rvv10 (spin) | 500 | B16S24 | 25.291 | 4 | −323.02641 |  | 0.0743 |
| VASP | r2scan+rvv10 | 600 | B16S24 | 19.626 | 4 | −324.35446 | −0.002 | 0.0206 |
| VASP | r2scan+rvv10 | 600 | B16S24 | 19.644 | 4 | −324.35687 | 0.009 | 0.0030 |
| VASP | r2scan+rvv10 | 600 | B16S24 | 19.644 | 12 | −324.35852 | 0.060 | 0.0038 |
| VASP | r2scan+rvv10 (spin) | 500 | Si6N8 | 10.392 | 12 | −142.76376 |  | 0.0188 |
| VASP | r2scan+rvv10 | 600 | Si6N8 | 10.355 | 8 | −142.75954 | 0.007 | 0.0038 |
| VASP | r2scan+rvv10 | 600 | Si6N8 | 10.355 | 24 | −142.77271 | 0.029 | 0.0077 |
| VASP | r2scan+rvv10 (spin) | 500 | Cu2B2S4 | 14.058 | 12 | −70.78776 |  | 0.1347 |
| VASP | r2scan+rvv10 | 600 | Cu2B2S4 | 13.927 | 8 | −70.78544 | 0.036 | 0.0011 |
| VASP | r2scan+rvv10 | 600 | Cu2B2S4 | 13.927 | 27 | −70.79340 | 0.045 | 0.0050 |
| VASP | r2scan+rvv10 (spin) | 500 | B6S6 | 14.731 | 13 | −96.71767 |  | 0.1510 |
| VASP | r2scan+rvv10 | 600 | B6S6 | 14.139 | 9 | −96.72981 | 0.047 | 0.0181 |
| VASP | r2scan+rvv10 | 600 | B6S6 | 14.139 | 36 | −96.77684 | 0.064 | 0.0372 |
| VASP | r2scan+rvv10 (spin) | 500 | Si12S24 | 23.171 | 4 | −318.92089 |  | 0.1266 |
| VASP | r2scan+rvv10 | 600 | Si12S24 | 21.969 | 3 | −319.08913 | 0.012 | 0.0036 |
| VASP | r2scan+rvv10 | 600 | Si12S24 | 21.969 | 12 | −319.13058 | 0.066 | 0.0112 |
| VASP | r2scan+rvv10 (spin) | 500 | Cu3Si1S4 | 17.395 | 8 | −76.10761 |  | 0.1190 |
| VASP | r2scan+rvv10 | 600 | Cu3Si1S4 | 17.201 | 12 | −76.01543 | 0.013 | 0.0098 |
| VASP | r2scan+rvv10 (spin) | 500 | Cu3Si1S4 | 17.201 | 27 | −76.01152 |  | 0.0584 |
| VASP | r2scan+rvv10 | 500 | Cu3Si1S4 | 17.201 | 27 | −76.01152 |  | 0.0598 |
| VASP | r2scan+rvv10 | 600 | Cu3Si1S4 | 17.201 | 48 | −76.00101 | 0.069 | 0.0548 |
| VASP | r2scan+rvv10 (spin) | 500 | Ce6Cu1Si2S14 | 22.643 | 6 | −364.36941 |  | 0.1821 |
| VASP | r2scan+rvv10 (spin) | 600 | Ce6Cu1Si2S14 | 21.913 | 6 | −364.53010 | −0.039 | 0.0182 |
| VASP | r2scan+rvv10 | 500 | Ce6Cu1Si2S14 | 21.913 | 16 | −361.90749 |  | 0.2793 |
| VASP | r2scan+rvv10 (spin) | 500 | Ce6Cu1Si2S14 | 21.913 | 16 | −364.44093 |  | 0.0680 |
| VASP | r2scan+rvv10 (spin) | 500 | Ce6Cu1Si2S14 | 21.913 | 16 | −364.41440 |  | 0.0699 |
| VASP | r2scan+rvv10 (spin) | 500 | Ce6Cu1Si2S14 | 21.913 | 40 | −364.46751 |  | 0.0404 |
